# Thermal conductivity of the lattice: NaZn2AsSe, polymorph S233

The DFT runs are in VASP (r²SCAN+rVV10).

The nominal charges in NaZn2AsSe are Na +1, Zn +2, As -3 and Se -2.

Thermal conductivity of the lattice of polymorph S233, from three-phonon and isotope scattering in the learned potential (phono3py, relaxation times, with the terms between branches)
| T (K) | Mean over directions (W/(m K)) | Share from coherence between branches |
| --- | --- | --- |
| 100 | 8.57 | 1% |
| 200 | 4.22 | 4% |
| 300 | 2.90 | 7% |
| 600 | 1.58 | 14% |
| 900 | 1.15 | 21% |

At 300 K, in W/(m K)
| Mean | Error bar | Along a | Along b | Along c | Mean with 30 nm grains |
| --- | --- | --- | --- | --- | --- |
| 2.9 | ±0.4 | 3.80 | 3.80 | 1.08 | 2.08 |

Sources of the error bar of S233, added in quadrature
| Source | Arithmetic | Change (W/(m K)) |
| --- | --- | --- |
| Mesh, carried on to an endless one | (2.895 − 2.848)/(∛(900/363) − 1) | 0.133 |
| Range of the constants | 2.862 − 2.848 | 0.014 |
| The potential against DFT, in the particle part | 2.699 × (1.02²/1.05^3.5 − 1) | −0.332 |
| The potential against DFT, in the coherence | 0.196 × (1/√1.05 − 1) | −0.005 |

Diffusivity κ/C and effusivity √(κC) of S233, from the mean conductivity and the harmonic heat capacity
| T (K) | κ (W/(m K)) | C (MJ/(m³ K)) | Diffusivity (mm²/s) | Effusivity (W √s/(m² K)) |
| --- | --- | --- | --- | --- |
| 100 | 8.57 | 1.33 | 6.43 | 3380 |
| 300 | 2.90 | 1.84 | 1.58 | 2310 |
| 600 | 1.58 | 1.91 | 0.831 | 1740 |

The modes of S233 at 300 K, with medians weighted by the heat carried as particles
| Median frequency (THz) | Speed (km/s) | Lifetime (ps) | Mean free path (nm) |
| --- | --- | --- | --- |
| 2.1 | 1.95 | 5.3 | 10 |

Anharmonicity of S233
| T (K) | Width ÷ frequency, capped at 100%, mean by heat capacity | Heat capacity in overdamped modes | Anharmonic share of the rms force |
| --- | --- | --- | --- |
| 100 | 0.6% | 0.0% | 16% |
| 300 | 1.9% | 0.0% | 26% |
| 600 | 3.8% | 0.0% | 36% |

The potential's forces over r²SCAN+rVV10's, in a shaken cell of S233
| Part | Ratio | Rms miss |
| --- | --- | --- |
| Harmonic | 1.05 | 5% |
| Anharmonic | 1.02 | 3% |

Limits and warnings
The bar is the mean's alone, and covers the mesh and the range of the third-order constants, and the potential's difference from DFT. It doesn't cover the harmonic supercell's size, four-phonon scattering, the shift of frequencies with temperature or defects, which may matter more.
A screw axis or glide plane pairs bands on the zone's faces. Where the mesh has points there, their heat can be counted as coherence, so that share may be too high and the particle part too low. The total is hardly affected, but the figures for grains and free paths rest on the particle part.
For Se in S233 40% of the rms force isn't harmonic at 600 K, so that element's motion is rough from there.
No separate long-range electric term is added to the phonons, so the splitting of longitudinal from transverse optical modes is missing at Γ and rough near it.
The values are for a perfect crystal, and assume that the phase survives at each temperature.

Wall time and hardware
The test of anharmonicity, the third-order constants and phono3py's three runs, in the learned potential, for S233 (10 atoms in the cell): 171 s on one H100 and 20 CPU cores, both shared with up to five other calculations.
Three self-consistent points with forces in r²SCAN+rVV10 (VASP, without symmetry), for S233 (20 atoms in the cell): 22 min on 16 CPU cores.


